# A search for the full decomposition for S1: LiGaPdI4

Its self-consistent runs, the preliminary ones and those for corrections included. Energies and band edges depend on the cutoff and k-points, and different programs and functionals share no zero
| Program | Functional | Cutoff (eV) | Cell | Å³/atom | k-points | Energy (eV) | Pressure (GPa) | Largest force (eV/Å) |
| --- | --- | --- | --- | --- | --- | --- | --- | --- |
| VASP | r2scan+rvv10 (spin) | 500 | Ga4Pd8 | 14.585 | 12 | −220.20502 |  | 0.1145 |
| VASP | r2scan+rvv10 | 600 | Ga4Pd8 | 14.441 | 16 | −220.30034 | 0.067 | 0.0079 |
| VASP | r2scan+rvv10 (spin) | 500 | Ga4Pd8 | 14.441 | 36 | −220.22073 |  | 0.0338 |
| VASP | r2scan+rvv10 | 500 | Ga4Pd8 | 14.441 | 36 | −220.22073 |  | 0.0338 |
| VASP | r2scan+rvv10 | 600 | Ga4Pd8 | 14.441 | 60 | −220.30290 | −0.013 | 0.0335 |
| VASP | r2scan+rvv10 (spin) | 500 | Li1I1 | 26.575 | 10 | −31.13830 |  | 0.0000 |
| VASP | r2scan+rvv10 | 600 | Li1I1 | 26.802 | 8 | −31.13117 | −0.007 | 0.0000 |
| VASP | r2scan+rvv10 | 600 | Li1I1 | 26.802 | 20 | −31.14551 | −0.154 | 0.0000 |
| VASP | r2scan+rvv10 (spin) | 500 | Li4Ga4I16 | 39.202 | 5 | −469.68054 |  | 0.0755 |
| VASP | r2scan+rvv10 | 600 | Li4Ga4I16 | 36.425 | 3 | −469.87655 | −0.031 | 0.0133 |
| VASP | r2scan+rvv10 | 600 | Li4Ga4I16 | 36.425 | 11 | −469.93204 | −0.075 | 0.0184 |
| VASP | r2scan+rvv10 (spin) | 500 | Li2Ga2Pd2 | 13.899 | 14 | −75.88779 |  | 0.1204 |
| VASP | r2scan+rvv10 | 600 | Li2Ga2Pd2 | 13.841 | 19 | −75.93725 | 0.040 | 0.0053 |
| VASP | r2scan+rvv10 (spin) | 500 | Li2Ga2Pd2 | 13.841 | 38 | −75.85581 |  | 0.0203 |
| VASP | r2scan+rvv10 | 500 | Li2Ga2Pd2 | 13.841 | 38 | −75.85581 |  | 0.0196 |
| VASP | r2scan+rvv10 | 600 | Li2Ga2Pd2 | 13.841 | 81 | −75.89720 | −0.005 | 0.0392 |
| VASP | r2scan+rvv10 (spin) | 500 | Li2Ga2Pd1 | 14.058 | 16 | −53.82659 |  | 0.0825 |
| VASP | r2scan+rvv10 | 600 | Li2Ga2Pd1 | 14.022 | 17 | −53.80437 | −0.052 | 0.0103 |
| VASP | r2scan+rvv10 | 600 | Li2Ga2Pd1 | 14.022 | 72 | −53.82176 | −0.182 | 0.1308 |
| VASP | r2scan+rvv10 | 600 | Li2Ga2Pd1 | 13.981 | 72 | −53.82814 | −0.005 | 0.0168 |
| VASP | r2scan+rvv10 (spin) | 500 | Li1Ga1Pd2 | 13.559 | 10 | −59.94192 |  | 0.0000 |
| VASP | r2scan+rvv10 | 600 | Li1Ga1Pd2 | 13.335 | 10 | −59.97036 | 0.042 | 0.0000 |
| VASP | r2scan+rvv10 (spin) | 500 | Li1Ga1Pd2 | 13.335 | 22 | −59.94469 |  | 0.0000 |
| VASP | r2scan+rvv10 | 500 | Li1Ga1Pd2 | 13.335 | 22 | −59.94471 |  | 0.0000 |
| VASP | r2scan+rvv10 | 600 | Li1Ga1Pd2 | 13.335 | 84 | −59.94082 | 0.362 | 0.0000 |
